# A search for the first reaction for S1: K3CrB2O6

Its self-consistent runs, the preliminary ones and those for corrections included. Energies and band edges depend on the cutoff and k-points, and different programs and functionals share no zero
| Program | Functional | Cutoff (eV) | Cell | Å³/atom | k-points | Energy (eV) | Pressure (GPa) | Largest force (eV/Å) |
| --- | --- | --- | --- | --- | --- | --- | --- | --- |
| VASP | r2scan+rvv10 (spin) | 500 | K6B6O12 | 14.205 | 6 | −221.92091 |  | 0.1234 |
| VASP | r2scan+rvv10 | 600 | K6B6O12 | 13.740 | 6 | −221.97151 | 0.033 | 0.0063 |
| VASP | r2scan+rvv10 | 600 | K6B6O12 | 13.740 | 14 | −221.97269 | 0.030 | 0.0065 |
| VASP | r2scan+rvv10 (spin) | 500 | K2Cr2O4 | 12.026 | 14 | −90.05021 |  | 0.0015 |
| VASP | r2scan+rvv10 (spin) | 600 | K2Cr2O4 | 11.861 | 10 | −90.08221 | −0.075 | 0.0049 |
| VASP | r2scan+rvv10 | 500 | K2Cr2O4 | 11.861 | 14 | −85.34917 |  | 0.1841 |
| VASP | r2scan+rvv10 (spin) | 500 | K2Cr2O4 | 11.861 | 14 | −90.05726 |  | 0.0080 |
| VASP | r2scan+rvv10 (spin) | 500 | K2Cr2O4 | 11.861 | 14 | −90.05810 |  | 0.0057 |
| VASP | r2scan+rvv10 (spin) | 500 | K4Cr4O8 | 11.861 | 16 | −180.15226 |  | 0.1152 |
| VASP | r2scan+rvv10 (spin) | 500 | K4Cr4O8 | 11.861 | 16 | −180.15258 |  | 0.1160 |
| VASP | r2scan+rvv10 (spin) | 600 | K4Cr4O8 | 11.800 | 8 | −180.22134 | −0.050 | 0.0036 |
| VASP | r2scan+rvv10 (spin) | 500 | Mg4O8 | 9.434 | 8 | −85.56784 |  | 0.1088 |
| VASP | r2scan+rvv10 | 600 | Mg4O8 | 9.289 | 6 | −85.58660 | 0.085 | 0.0065 |
| VASP | r2scan+rvv10 | 600 | Mg4O8 | 9.289 | 22 | −85.58614 | 0.089 | 0.0067 |
| VASP | r2scan+rvv10 (spin) | 500 | Mg1O1 | 9.263 | 16 | −15.89598 |  | 0.0000 |
| VASP | r2scan+rvv10 | 600 | Mg1O1 | 9.173 | 16 | −15.89379 | 0.041 | 0.0000 |
| VASP | r2scan+rvv10 | 600 | Mg1O1 | 9.173 | 47 | −15.89402 | 0.042 | 0.0000 |
| VASP | r2scan+rvv10 (spin) | 500 | Mg12O12 | 9.341 | 7 | −189.66485 |  | 0.0317 |
| VASP | r2scan+rvv10 | 600 | Mg12O12 | 9.227 | 6 | −189.64492 | 0.024 | 0.0032 |
| VASP | r2scan+rvv10 | 600 | Mg12O12 | 9.227 | 14 | −189.64770 | 0.016 | 0.0028 |
| VASP | r2scan+rvv10 (spin) | 500 | Mg8O8 | 9.372 | 8 | −126.07959 |  | 0.0653 |
| VASP | r2scan+rvv10 | 600 | Mg8O8 | 9.251 | 8 | −126.07333 | 0.035 | 0.0068 |
| VASP | r2scan+rvv10 | 600 | Mg8O8 | 9.251 | 21 | −126.07379 | 0.041 | 0.0067 |
| VASP | r2scan+rvv10 (spin) | 500 | K8B4O10 | 15.237 | 8 | −202.26696 |  | 0.0959 |
| VASP | r2scan+rvv10 | 600 | K8B4O10 | 14.859 | 6 | −202.33185 | 0.004 | 0.0274 |
| VASP | r2scan+rvv10 | 600 | K8B4O10 | 14.859 | 24 | −202.33221 | −0.004 | 0.0273 |
| VASP | r2scan+rvv10 (spin) | 500 | Mg2Cr4O8 | 10.434 | 4 | −157.59526 |  | 0.0113 |
| VASP | r2scan+rvv10 (spin) | 600 | Mg2Cr4O8 | 10.327 | 4 | −157.65632 | 0.036 | 0.0003 |
| VASP | r2scan+rvv10 | 500 | Mg2Cr4O8 | 10.327 | 4 | −148.56077 |  | 0.5690 |
| VASP | r2scan+rvv10 (spin) | 500 | Mg2Cr4O8 | 10.327 | 4 | −157.61079 |  | 0.0141 |
| VASP | r2scan+rvv10 (spin) | 500 | Mg2Cr4O8 | 10.327 | 6 | −157.75480 |  | 0.1612 |
| VASP | r2scan+rvv10 (spin) | 500 | Mg4Cr8O16 | 10.327 | 10 | −315.36760 |  | 0.3661 |
| VASP | r2scan+rvv10 (spin) | 500 | Mg2Cr4O8 | 10.327 | 8 | −157.60779 |  | 0.0154 |
| VASP | r2scan+rvv10 (spin) | 500 | Mg4Cr8O16 | 10.327 | 10 | −315.51731 |  | 0.2226 |
| VASP | r2scan+rvv10 (spin) | 600 | Mg4Cr8O16 | 10.261 | 6 | −315.65378 | −0.108 | 0.0239 |
| VASP | r2scan+rvv10 (spin) | 500 | K4Mg4B4O12 | 13.192 | 4 | −211.29083 |  | 0.0421 |
| VASP | r2scan+rvv10 | 600 | K4Mg4B4O12 | 12.933 | 4 | −211.33267 | −0.027 | 0.0096 |
| VASP | r2scan+rvv10 | 600 | K4Mg4B4O12 | 12.933 | 11 | −211.33274 | −0.038 | 0.0097 |
